# Powder patterns and thermal motion: Sr4Cu8Si5Se3O24, polymorph S8

DFT here is VASP in r²SCAN+rVV10.

The nominal charges in Sr4Cu8Si5Se3O24 are Sr +2, Cu +1, Si +4, Se +4 and O -2.

Conventional cell of polymorph S8 at 300 K, from DFT's static cell and the learned potential's expansion by zero-point and thermal motion together
| Space group | a (Å) | b | c | α (°) | β | γ |
| --- | --- | --- | --- | --- | --- | --- |
| P1 | 7.206 | 7.895 | 12.016 | 70.7 | 86.2 | 73.3 |

Its highest X-ray peaks from 2θ = 3.1° to 70°, simulated for a wavelength of 1.5406 Å and lines 0.12° wide, each given by the reflection that adds the most at its top, and how far the learned potential's own cell would shift that
| h k l | d (Å) | 2θ (°) | Peak's height (highest = 100) | Shift in 2θ (°) |
| --- | --- | --- | --- | --- |
| 0 0 1 | 11.334 | 7.79 | 59 | −0.06 |
| 2 0 −1 | 3.330 | 26.75 | 63 | −0.17 |
| 1 −1 2 | 3.149 | 28.32 | 79 | −0.07 |
| 2 0 −2 | 2.989 | 29.87 | 92 | −0.23 |
| 1 2 −2 | 2.691 | 33.27 | 100 | −0.10 |
| 1 3 2 | 2.606 | 34.39 | 80 | −0.15 |

Mean square displacements in S8 at 300 K, in the learned potential (Å²)
| O | Si | Cu | Se | Sr |
| --- | --- | --- | --- | --- |
| 0.0162 | 0.0082 | 0.0170 | 0.0130 | 0.0124 |

Limits and warnings
Texture, absorption, anomalous scattering and diffuse scattering are left out.
With the force constants interpolated between the supercell's own wave vectors, S8 has imaginary modes down to 0.13i THz, which are left out of any sum that meets them. At q = (0, 0, −1/7) in the conventional cell's reciprocal axes, interpolation gives 0.13i THz, and a supercell that holds that wave vector gives 0.24 THz. So that mode is an artefact of the interpolation.
For Sr in S8 44% of the rms force isn't harmonic at 600 K, so that element's motion is rough from there.
No separate long-range electric term is added to the phonons, so the splitting of longitudinal from transverse optical modes is missing at Γ and rough near it.
